# Phonons of SnO2 in DFT: Ti2Sn3S7O28

Calculated with VASP (r²SCAN+rVV10) and phonopy.

## The displacements

| Run | Atom | Displacement (Å) | Energy above the undisplaced cell (meV) | Restoring force over displacement (eV/Å²) | Electronic steps |
| --- | --- | --- | --- | --- | --- |
| 1 | O 1 | 0.0000 0.0190 −0.0064 | 3.82 | 14.838 | 12 |
| 2 | O 1 | 0.0179 −0.0089 0.0000 | 5.26 | 23.105 | 13 |
| 3 | O 1 | −0.0089 0.0000 −0.0179 | 4.08 | 16.453 | 12 |
| 4 | O 27 | 0.0000 0.0190 −0.0064 | 3.87 | 14.813 | 22 |
| 5 | O 27 | 0.0179 −0.0089 0.0000 | 2.09 | 6.440 | 12 |
| 6 | O 27 | −0.0089 0.0000 −0.0179 | 3.92 | 15.667 | 11 |
| 7 | Sn 53 | 0.0000 0.0190 −0.0064 | 5.54 | 23.675 | 15 |
| 8 | Sn 53 | 0.0179 −0.0089 0.0000 | 5.73 | 24.810 | 12 |
| 9 | Sn 53 | −0.0089 0.0000 −0.0179 | 7.06 | 31.297 | 12 |
| 10 | Sn 66 | 0.0000 0.0190 −0.0064 | 5.52 | 23.755 | 19 |
| 11 | Sn 66 | 0.0179 −0.0089 0.0000 | 4.90 | 20.493 | 11 |
| 12 | Sn 66 | −0.0089 0.0000 −0.0179 | 7.07 | 31.326 | 11 |
| 13 | O 1 | 0.0000 −0.0190 0.0064 | 3.67 | 14.799 | 14 |
| 14 | O 1 | −0.0179 0.0089 0.0000 | 5.41 | 22.471 | 11 |
| 15 | O 1 | 0.0089 0.0000 0.0179 | 3.93 | 15.675 | 10 |
| 16 | O 27 | 0.0000 −0.0190 0.0064 | 3.67 | 14.811 | 11 |
| 17 | O 27 | −0.0179 0.0089 0.0000 | 2.06 | 6.465 | 19 |
| 18 | O 27 | 0.0089 0.0000 0.0179 | 4.09 | 16.430 | 16 |
| 19 | Sn 53 | 0.0000 −0.0190 0.0064 | 5.52 | 23.721 | 18 |
| 20 | Sn 53 | −0.0179 0.0089 0.0000 | 5.73 | 24.790 | 13 |
| 21 | Sn 53 | 0.0089 0.0000 0.0179 | 7.03 | 31.333 | 13 |
| 22 | Sn 66 | 0.0000 −0.0190 0.0064 | 5.53 | 23.744 | 28 |
| 23 | Sn 66 | −0.0179 0.0089 0.0000 | 4.80 | 20.518 | 21 |
| 24 | Sn 66 | 0.0089 0.0000 0.0179 | 7.05 | 31.379 | 21 |

## The run that the report quotes

```
DAV:  15    -0.108341443816E+04   -0.26541E-05   -0.78421E-06  5392   0.288E-02    0.108E-01
DAV:  16    -0.108341444087E+04   -0.27038E-05   -0.69951E-07  4568   0.491E-02    0.965E-02
DAV:  17    -0.108341450512E+04   -0.64253E-04   -0.67870E-05  7888   0.462E-01    0.159E-01
DAV:  18    -0.108341448466E+04    0.20465E-04   -0.27292E-05  7176   0.106E-01    0.126E-01
DAV:  19    -0.108341444328E+04    0.41373E-04   -0.25954E-05  6792   0.129E-01    0.727E-02
DAV:  20    -0.108341442868E+04    0.14607E-04   -0.51276E-05  8136   0.177E-01    0.595E-02
DAV:  21    -0.108341442995E+04   -0.12774E-05   -0.81872E-06  5600   0.783E-02
   1 F= -.10834144E+04 E0= -.10834144E+04  d E =-.673666E-23
```

```
  FREE ENERGIE OF THE ION-ELECTRON SYSTEM (eV)
  ---------------------------------------------------
  free  energy   TOTEN  =     -1083.41442995 eV

  energy  without entropy=    -1083.41442995  energy(sigma->0) =    -1083.41442995
 POSITION                                       TOTAL-FORCE (eV/Angst)
 -----------------------------------------------------------------------------------
      5.66872     -0.92184     -8.00111         0.000315     -0.000802      0.001905
      5.66872     -0.92184     -4.80067         0.005225     -0.005792     -0.010685
      5.66872     -0.92184     -1.60022        -0.002478      0.013284      0.078529
      0.92184     -0.92184     -8.00111         0.067679     -0.057293      0.121560
      0.92184      3.82504     -8.00111         0.004446     -0.008746     -0.000939
      0.92184      3.82504     -4.80067         0.002820     -0.005458     -0.006412
      0.92184      3.82504     -1.60022         0.000130     -0.000863      0.004082
      5.66872      3.82504     -8.00111         0.003869     -0.004629     -0.002488
      5.66872      3.82504     -4.80067         0.004903     -0.003035     -0.001298
      0.92184      3.82504    -11.20156         0.008564     -0.004207      0.006664
      0.92184     -0.92184     -4.80067        -0.000266     -0.001257     -0.015982
      0.92184      8.57192     -4.80067        -0.003632     -0.003729     -0.002469
     -3.82504      8.57192    -11.20156         0.000141     -0.000482      0.007274
     -0.92184      0.92184     -8.00111        -0.012241      0.022496      0.081304
     -0.92184      0.92184     -4.80067        -0.001724      0.000971     -0.009889
      8.57192     -3.82504     -1.60022        -0.006301      0.005283      0.000962
      3.82504     -3.82504     -8.00111        -0.007081      0.006035      0.003161
      3.82504      0.92184     -8.00111        -0.010441      0.002934     -0.001859
      3.82504      0.92184     -4.80067        -0.005711      0.004572     -0.017133
      3.82504      0.92184     -1.60022         0.051548     -0.040802      0.106753
     -0.92184      5.66872     -8.00111        -0.001898      0.003661     -0.000442
     -0.92184      5.66872     -4.80067        -0.002837      0.002188     -0.004101
      3.82504      0.92184    -11.20156        -0.006817      0.006395      0.007274
      3.82504      5.66872     -8.00111        -0.003234      0.000329     -0.005340
      3.82504      5.66872     -4.80067        -0.002246     -0.001982     -0.001865
     -0.92184      5.66872    -11.20156         0.001984      0.002295      0.006236
     -3.29528      1.45160     -9.60134        -0.009652     -0.000112      0.016658
      6.19848     -3.29528     -6.40089         0.004155     -0.002843     -0.005454
      6.19848     -3.29528     -3.20045        -0.002382     -0.010024     -0.007800
      6.19848      6.19848     -3.20045        -0.001290      0.002172      0.017101
      1.45160      1.45160     -9.60133         0.036830      0.028073      0.035321
      1.45160      1.45160     -6.40089        -0.014702     -0.017790     -0.016299
      1.45160      1.45160     -3.20045        -0.015098     -0.005087     -0.012439
     -3.29528      6.19848     -9.60134        -0.001399     -0.000954      0.002517
      6.19848      1.45160     -6.40089        -0.003798     -0.003987     -0.003955
      6.19848      1.45160     -3.20045         0.011775      0.007409     -0.005955
      1.45160      6.19848     -9.60133        -0.002935      0.007429     -0.009586
      1.45160      6.19848     -6.40089        -0.008544     -0.008181     -0.004642
      1.45160      6.19848     -3.20045        -0.009713     -0.009989     -0.000227
     -1.45160      3.29528     -9.60133         0.004943      0.009521      0.017021
     -1.45160      3.29528     -6.40089         0.004847     -0.002224     -0.006017
      8.04216     -1.45160     -3.20045         0.009784      0.003075     -0.006918
      3.29528     -1.45160     -9.60134        -0.003413      0.007529      0.017374
      3.29528      3.29528     -9.60134        -0.004059     -0.002829      0.000946
      3.29528      3.29528     -6.40089        -0.001128     -0.000656     -0.004981
      3.29528      3.29528     -3.20045         0.003623      0.014815     -0.008856
     -1.45160      8.04216     -9.60133         0.018049      0.014675     -0.005055
     -1.45160      8.04216     -6.40089         0.003224      0.003400     -0.003412
      8.04216      3.29528     -3.20045         0.005116      0.006329      0.001613
      3.29528     -1.45160     -6.40089        -0.007500      0.003091     -0.012170
      3.29528     -1.45160     -3.20045        -0.008750     -0.010988     -0.014590
     -1.45160     -1.45160     -9.60133         0.042755      0.034302      0.035060
     -2.37344      2.37344     -8.00111        -0.024118      0.018680     -0.015582
      7.12032     -2.37344     -4.80067        -0.008414      0.005570      0.012842
      7.12032     -2.37344     -1.60022        -0.023006      0.019364     -0.015819
      2.37344     -2.37344     -8.00111         0.043433     -0.048856     -0.000528
      2.37344      2.37344     -8.00111         0.026056      0.028016      0.009386
      2.37344      2.37344     -4.80067         0.008467      0.001668      0.022847
      2.37344      2.37344     -1.60022         0.044863     -0.047803     -0.001281
     -2.37344      7.12032     -8.00111        -0.001491     -0.002299      0.008257
      7.12032      2.37344     -4.80067        -0.004061     -0.001638      0.008508
      2.37344      2.37344    -11.20156        -0.004714     -0.001896     -0.028130
      2.37344     -2.37344     -4.80067         0.010125      0.002337      0.022010
      2.37344      7.12032     -4.80067         0.025270      0.027652      0.009156
     -2.37344      7.12032    -11.20156        -0.006014     -0.000533     -0.027378
      0.00886      0.00000     -9.58341        -0.201903     -0.022478     -0.600273
      0.00000     -0.00000     -6.40089        -0.018250      0.011335      0.112211
      0.00000      0.00000     -3.20045         0.006046      0.004082      0.011186
      0.00000      0.00000      0.00000         0.009401     -0.001698     -0.006512
      4.74688      0.00000     -9.60134         0.007802     -0.001766     -0.007822
      4.74688      0.00000     -6.40089         0.008052      0.004143      0.010239
      4.74688     -0.00000     -3.20045        -0.018772      0.012194      0.112036
      0.00000      4.74688     -9.60133        -0.011144     -0.007778     -0.006454
      0.00000      4.74688     -6.40089         0.001482      0.006945      0.009408
      0.00000      4.74688     -3.20045         0.002520     -0.000649      0.000040
      4.74688      4.74688     -9.60134         0.002449     -0.000728     -0.000104
      4.74688      4.74688     -6.40089        -0.000024      0.006685      0.009029
      4.74688      4.74688     -3.20045        -0.009508     -0.008072     -0.007328
 -----------------------------------------------------------------------------------
    total drift:                               -0.000279     -0.000809     -0.003576
```

## Frequencies at the wave vectors that the supercell holds, in THz

(0.231, 0.308, −0.385): 2.93 3.91 5.10 5.68 6.64 7.08 7.21 7.54 9.23 9.77 15.08 15.38 15.77 16.47 18.00 18.69 22.04 22.46

(0.308, 0.077, 0.154): 3.15 3.48 5.85 5.99 6.50 7.30 7.71 7.88 8.36 9.85 15.92 16.05 16.25 17.25 18.11 20.02 20.37 22.28

(0.077, −0.231, −0.462): 3.24 3.69 4.06 4.48 5.94 6.05 7.46 7.68 10.42 10.58 14.16 14.26 15.68 15.95 18.28 18.35 22.70 22.84

(0.385, −0.154, −0.308): 3.48 4.12 4.84 5.79 6.89 7.47 7.94 8.68 8.96 9.35 14.96 15.88 16.58 16.81 18.38 19.51 21.22 21.89

(−0.462, 0.385, −0.231): 3.49 3.72 5.07 5.66 7.26 7.46 7.77 8.11 9.35 9.71 14.73 15.63 16.87 16.95 18.21 18.97 21.54 21.68

(−0.154, 0.462, −0.077): 3.81 4.16 4.87 5.04 6.13 6.39 7.09 7.21 9.83 10.08 14.65 14.69 15.56 15.83 18.64 18.81 22.53 22.67

Further known sources of error: the phonons' missing dipole–dipole term.
